# The removal of an element for F1-1: NaInAgHgO2

Its self-consistent runs, the preliminary ones and those for corrections included. Energies and band edges depend on the cutoff and k-points, and different programs and functionals share no zero
| Program | Functional | Cutoff (eV) | Cell | Å³/atom | k-points | Energy (eV) | Pressure (GPa) | Largest force (eV/Å) |
| --- | --- | --- | --- | --- | --- | --- | --- | --- |
| VASP | r2scan+rvv10 (spin) | 500 | Na6Ag6In6O12 | 14.610 | 6 | −375.80330 |  | 0.2179 |
| VASP | r2scan+rvv10 | 600 | Na6Ag6In6O12 | 14.394 | 20 | −376.07590 | −0.061 | 0.0119 |
| VASP | r2scan+rvv10 (spin) | 500 | Na6Ag6In6O12 | 18.556 | 6 | −372.13971 |  | 0.6154 |
| VASP | r2scan+rvv10 | 600 | Na6Ag6In6O12 | 14.518 | 9 | −375.88942 | −0.119 | 0.4883 |
| VASP | r2scan+rvv10 | 600 | Na6Ag6In6O12 | 14.438 | 14 | −376.05004 | 0.043 | 0.0140 |
| VASP | r2scan+rvv10 | 600 | Na6Ag6In6O12 | 14.412 | 20 | −376.05157 | 0.013 | 0.0156 |
| VASP | r2scan+rvv10 (spin) | 500 | Na6Ag6In6O12 | 14.394 | 20 | −375.95140 |  | 0.0766 |
| VASP | r2scan+rvv10 | 500 | Na6Ag6In6O12 | 14.394 | 20 | −375.95157 |  | 0.0788 |
| VASP | r2scan+rvv10 | 600 | Na6Ag6In6O12 | 14.394 | 48 | −376.04340 | 0.132 | 0.0307 |
| VASP | r2scan+rvv10 (spin) | 500 | Na6Ag6In6O12 | 14.412 | 20 | −375.95749 |  | 0.0158 |
| VASP | r2scan+rvv10 | 500 | Na6Ag6In6O12 | 14.412 | 20 | −375.95760 |  | 0.0162 |
| VASP | r2scan+rvv10 | 600 | Na6Ag6In6O12 | 14.412 | 48 | −376.04067 | 0.019 | 0.0667 |
| VASP | r2scan+rvv10 (spin) | 500 | Na1In1O2 | 12.319 | 16 | −44.80788 |  | 0.0044 |
| VASP | r2scan+rvv10 | 600 | Na1In1O2 | 12.191 | 10 | −44.80695 | 0.008 | 0.0066 |
| VASP | r2scan+rvv10 | 600 | Na1In1O2 | 12.191 | 58 | −44.80819 | 0.013 | 0.0074 |
| VASP | r2scan+rvv10 | 600 | Na6Ag6In6O12 | 14.394 | 34 | −376.04802 | −0.031 | 0.0800 |
